# Local structure and the atoms' vibrations: CsNa5O3, polymorph S3

The nominal charges in CsNa5O3 are Cs +1, Na +1 and O -2.

Local structure and the atoms' vibrations of polymorph S3: near contacts, from the learned potential's harmonic phonons
| Pair | Contacts in the primitive cell | Mean length (Å) | Static variance (Å²) | Thermal σ² at 20 K (Å²) | At 300 K | Range of lengths (Å) | Range of σ² at 300 K |
| --- | --- | --- | --- | --- | --- | --- | --- |
| Na–O | 40 | 2.389 | 0.0001 | 0.0069 | 0.0144 | 2.362 to 2.401 | 0.0121 to 0.0162 |
| Cs–O | 6 | 2.764 | 0.0000 | 0.0051 | 0.0133 | 2.764 to 2.764 | 0.0133 to 0.0133 |
| Na–Na | 27 | 2.756 | 0.0000 | 0.0062 | 0.0130 | 2.750 to 2.760 | 0.0129 to 0.0132 |
| Cs–Na | 6 | 3.298 | 0.0000 | 0.0048 | 0.0145 | 3.298 to 3.298 | 0.0145 to 0.0145 |

The atoms' vibrations in S3, where β is the reduced partition function ratio for a nominal isotope one unit heavier than the element's mean mass
| Element | Kinetic energy at 300 K (meV) | Mean force constant (N/m) | 1000 ln β per mass unit at 300 K | At 600 K |
| --- | --- | --- | --- | --- |
| O | 45.42 | 88 | 15.11 | 3.89 |
| Na | 42.28 | 66 | 5.65 | 1.44 |
| Cs | 39.30 | 56 | 0.15 | 0.04 |

Limits and warnings
The motion is harmonic, so the peaks are symmetric. These values have no error bar of their own. In a shaken cell the potential's harmonic forces are 0.99 times r²SCAN+rVV10's, and σ² goes as the inverse square root of that ratio when cold and as its inverse when hot.
With the force constants interpolated between the supercell's own wave vectors, S3 has imaginary modes down to 0.26i THz, which are left out of any sum that meets them. At q = (0, 0, 1/2) in the conventional cell's reciprocal axes, interpolation gives 0.26i THz, and a supercell that holds that wave vector gives 0.25 THz. So that mode is an artefact of the interpolation.
In S3 46% of the rms force at 600 K isn't harmonic, so its values at that temperature and above are rough.
No separate long-range electric term is added to the phonons, so the splitting of longitudinal from transverse optical modes is missing at Γ and rough near it.

Wall time and hardware
The phonons, the pair distributions and the neutron spectra together, in the learned potential, for S3 (18 atoms in the cell): 24 s on one H100 and 20 CPU cores, both shared with up to five other calculations.
